# A shear to the peak of the stress for F1-1: KRbTa3AuO9

Its self-consistent runs, the preliminary ones and those for corrections included. Energies and band edges depend on the cutoff and k-points, and different programs and functionals share no zero. A gap that is reported also takes in k-points off these meshes
| Program | Functional | Cutoff (eV) | Cell | Å³/atom | k-points | Energy (eV) | Band edges on its mesh (eV) | Pressure (GPa) | Largest force (eV/Å) |
| --- | --- | --- | --- | --- | --- | --- | --- | --- | --- |
| Our DFT code | r2scan+rvv10 | 500 | Rb4K4Au4Ta12O36 | 15.542 | 7 | −211735.23075 | 7.8861 10.2878 | −0.003 | 0.0091 |
| Our DFT code | r2scan+rvv10 | 500 | Rb4K4Au4Ta12O36 | 15.542 | 26 | −211735.23069 | 7.8875 10.2878 | −0.003 | 0.0091 |
| Our DFT code | r2scan+rvv10 | 500 | Rb4K4Au4Ta12O36 | 15.542 | 10 | −211735.22218 | 7.8772 10.3173 | 0.111 | 0.0011 |
| Our DFT code | r2scan+rvv10 | 500 | Rb4K4Au4Ta12O36 | 15.697 | 10 | −211735.18193 | 7.7598 10.1712 | −0.796 | 0.0011 |
| Our DFT code | r2scan+rvv10 | 500 | Rb4K4Au4Ta12O36 | 15.697 | 10 | −211735.18511 | 7.7585 10.1801 | −0.762 | 0.0007 |
| Our DFT code | r2scan+rvv10 | 500 | Rb4K4Au4Ta12O36 | 15.697 | 10 | −211735.19090 | 7.7484 10.1962 | −0.775 | 0.0015 |
| Our DFT code | r2scan+rvv10 | 500 | Rb4K4Au4Ta12O36 | 15.542 | 10 | −211735.21003 | 7.8725 10.3207 | 0.112 | 0.0020 |
| Our DFT code | r2scan+rvv10 | 500 | Rb4K4Au4Ta12O36 | 15.542 | 10 | −211735.21668 | 7.8943 10.3106 | −0.050 | 0.0012 |
| Our DFT code | r2scan+rvv10 | 500 | Rb4K4Au4Ta12O36 | 15.560 | 10 | −211735.22307 | 7.8624 10.3032 | −0.003 | 0.0010 |
| Our DFT code | r2scan+rvv10 | 500 | Rb4K4Au4Ta12O36 | 15.559 | 10 | −211735.22307 | 7.8631 10.3036 | −0.001 | 0.0009 |
| Our DFT code | r2scan+rvv10 | 500 | Rb4K4Au4Ta12O36 | 15.612 | 10 | −211735.10635 | 7.7917 10.2582 | −0.084 | 0.0010 |
| Our DFT code | r2scan+rvv10 | 500 | Rb4K4Au4Ta12O36 | 15.590 | 10 | −211735.10674 | 7.8130 10.2739 | 0.025 | 0.0011 |
| Our DFT code | r2scan+rvv10 | 500 | Rb4K4Au4Ta12O36 | 15.597 | 10 | −211735.10692 | 7.8054 10.2693 | −0.002 | 0.0015 |
| Our DFT code | r2scan+rvv10 | 500 | Rb4K4Au4Ta12O36 | 15.646 | 10 | −211734.72258 | 7.7390 10.2268 | −0.131 | 0.0018 |
| Our DFT code | r2scan+rvv10 | 500 | Rb4K4Au4Ta12O36 | 15.624 | 10 | −211734.72523 | 7.7586 10.2423 | −0.010 | 0.0010 |
| Our DFT code | r2scan+rvv10 | 500 | Rb4K4Au4Ta12O36 | 15.651 | 10 | −211734.07697 | 7.7226 10.2177 | −0.077 | 0.0019 |
| Our DFT code | r2scan+rvv10 | 500 | Rb4K4Au4Ta12O36 | 15.638 | 10 | −211734.07943 | 7.7332 10.2264 | −0.003 | 0.0010 |
| Our DFT code | r2scan+rvv10 | 500 | Rb4K4Au4Ta12O36 | 15.652 | 10 | −211733.19100 | 7.7180 10.1799 | −0.003 | 0.0015 |
| Our DFT code | r2scan+rvv10 | 500 | Rb4K4Au4Ta12O36 | 15.663 | 10 | −211733.19686 | 7.7052 10.1755 | 0.018 | 0.0014 |
| Our DFT code | r2scan+rvv10 | 500 | Rb4K4Au4Ta12O36 | 15.666 | 10 | −211733.19721 | 7.7021 10.1732 | −0.002 | 0.0018 |
| Our DFT code | r2scan+rvv10 | 500 | Rb4K4Au4Ta12O36 | 15.693 | 10 | −211732.13158 | 7.6776 10.1216 | 0.047 | 0.0055 |
| Our DFT code | r2scan+rvv10 | 500 | Rb4K4Au4Ta12O36 | 15.711 | 10 | −211732.13926 | 7.6625 10.1099 | 0.028 | 0.0030 |
| Our DFT code | r2scan+rvv10 | 500 | Rb4K4Au4Ta12O36 | 15.717 | 10 | −211732.14232 | 7.6598 10.1058 | 0.003 | 0.0071 |
| Our DFT code | r2scan+rvv10 | 500 | Rb4K4Au4Ta12O36 | 15.768 | 10 | −211730.92815 | 7.6289 10.0419 | −0.332 | 0.0083 |
| Our DFT code | r2scan+rvv10 | 500 | Rb4K4Au4Ta12O36 | 15.725 | 10 | −211730.98396 | 7.6808 10.0585 | −0.802 | 0.0080 |
| Our DFT code | r2scan+rvv10 | 500 | Rb4K4Au4Ta12O36 | 15.494 | 10 | −211731.04897 | 7.8224 10.2846 | 0.266 | 0.0101 |
| Our DFT code | r2scan+rvv10 | 500 | Rb4K4Au4Ta12O36 | 15.480 | 10 | −211731.12660 | 7.8295 10.3173 | −0.098 | 0.0098 |
| Our DFT code | r2scan+rvv10 | 500 | Rb4K4Au4Ta12O36 | 15.453 | 10 | −211731.15634 | 7.8674 10.3429 | −0.116 | 0.0141 |
| Our DFT code | r2scan+rvv10 | 500 | Rb4K4Au4Ta12O36 | 15.418 | 10 | −211731.15794 | 7.8994 10.3719 | −0.023 | 0.0086 |
| Our DFT code | r2scan+rvv10 | 500 | Rb4K4Au4Ta12O36 | 15.692 | 10 | −211732.68860 | 7.6791 10.1370 | 0.039 | 0.0078 |
| Our DFT code | r2scan+rvv10 | 500 | Rb4K4Au4Ta12O36 | 15.698 | 10 | −211732.69047 | 7.6743 10.1317 | 0.006 | 0.0062 |
| Our DFT code | r2scan+rvv10 | 500 | Rb4K4Au4Ta12O36 | 15.569 | 10 | −211731.66018 | 7.7952 10.2240 | −0.304 | 0.0069 |
| Our DFT code | r2scan+rvv10 | 500 | Rb4K4Au4Ta12O36 | 15.499 | 10 | −211731.65851 | 7.8292 10.2919 | −0.195 | 0.0065 |
| Our DFT code | r2scan+rvv10 | 500 | Rb4K4Au4Ta12O36 | 15.469 | 10 | −211731.66649 | 7.8556 10.3234 | −0.096 | 0.0110 |
| Our DFT code | r2scan+rvv10 | 500 | Rb4K4Au4Ta12O36 | 15.446 | 10 | −211731.66788 | 7.8760 10.3454 | −0.003 | 0.0062 |
| Our DFT code | r2scan+rvv10 | 500 | Rb4K4Au4Ta12O36 | 15.708 | 10 | −211732.42134 | 7.6656 10.1187 | 0.020 | 0.0120 |
| Our DFT code | r2scan+rvv10 | 500 | Rb4K4Au4Ta12O36 | 15.582 | 10 | −211731.91740 | 7.7793 10.2135 | −0.324 | 0.0065 |
| Our DFT code | r2scan+rvv10 | 500 | Rb4K4Au4Ta12O36 | 15.515 | 10 | −211731.91997 | 7.8174 10.2776 | −0.198 | 0.0040 |
| Our DFT code | r2scan+rvv10 | 500 | Rb4K4Au4Ta12O36 | 15.474 | 10 | −211731.92449 | 7.8511 10.3203 | −0.060 | 0.0045 |
| Our DFT code | r2scan+rvv10 | 500 | Rb4K4Au4Ta12O36 | 15.462 | 10 | −211731.92616 | 7.8629 10.3313 | −0.001 | 0.0063 |
